# Thermal expansion and heat capacity: TiMn2Se4O2, polymorph S26

The nominal charges in TiMn2Se4O2 are Ti +4, Mn +4, Se -2 and O -2.

Thermal expansion and heat capacity of polymorph S26, from harmonic phonons in the learned potential
| At 300 K | Value | Error bar | The bar covers |
| --- | --- | --- | --- |
| Volume expansion, first order (10⁻⁶/K) | 55.2 | ±16.1 | supercell, mesh and strain; the two theories |
| Grüneisen parameter, αBV/Cv | 1.49 | ±0.44 | supercell, mesh and strain; the two theories |
| Cp (J/(K mol of atoms)) | 22.75 | ±0.31 | supercell, mesh and strain; the expansion's bar |
| Vibrational entropy (J/(K mol of atoms)) | 32.27 | ±0.01 | supercell, mesh and strain |
| Static bulk modulus (GPa) | 52.8 | ±0.1 | supercell, mesh and strain |
| Cp (J/(g K)) | 0.405 | ±0.006 | supercell, mesh and strain; the expansion's bar |
| Debye temperature of the hot limit, from the mean square frequency (K) | 543 | not calculated | nothing |

Linear expansion of S26 at 300 K, to first order (10⁻⁶/K)
| Run | Along a | Along b | Along c | Least principal value | Middle | Greatest |
| --- | --- | --- | --- | --- | --- | --- |
| Main | −5.3 | 6.4 | 50.3 | −5.4 | 6.4 | 54.2 |
| Repeated with other settings | −5.2 | 6.4 | 50.3 | −5.4 | 6.4 | 54.5 |

Against temperature
| T (K) | Volume expansion, first order (10⁻⁶/K) | Volume expansion, quasi-harmonic over volume (10⁻⁶/K) | Cp, first order (J/(g K)) | Bulk modulus, quasi-harmonic over volume (GPa) |
| --- | --- | --- | --- | --- |
| 100 | 45.4 | 49.2 | 0.261 | 49.7 |
| 200 | 53.2 | 63.1 | 0.364 | 46.2 |
| 300 | 55.2 | none | 0.405 | none |
| 400 | 56.0 | none | 0.427 | none |

Sources of the error bar on the first-order volume expansion of S26, added in quadrature
| Source | Arithmetic | Change (10⁻⁶/K) |
| --- | --- | --- |
| supercell, mesh and strain | 55.51 − 55.23 | 0.28 |
| the two theories | (67.93 − 54.48) × 300/250 | 16.14 |

Limits and warnings
No bar covers anharmonicity beyond the quasi-harmonic level or the functional's error.
The potential has no spins, so magnetic order, its heat capacity and its coupling to the lattice are left out.
In S26 67% of the rms force at 600 K isn't harmonic, so its values at that temperature and above are rough.
For Mn in S26 59% of the rms force isn't harmonic at 300 K, so that element's motion is rough from there.
No separate long-range electric term is added to the phonons, so the splitting of longitudinal from transverse optical modes is missing at Γ and rough near it.
Values above room temperature assume that the phase survives. The electrons' heat capacity is left out.

Wall time and hardware
The relaxation and the phonons at rest, under strain and at each volume, with their tests, in the learned potential, for S26 (18 atoms in the cell): 79 s on one H100 and 20 CPU cores, both shared with up to five other calculations.
